# A search for the first reaction for F1-1: KRbTa3AuO9

Its self-consistent runs, the preliminary ones and those for corrections included. Energies and band edges depend on the cutoff and k-points, and different programs and functionals share no zero
| Program | Functional | Cutoff (eV) | Cell | Å³/atom | k-points | Energy (eV) | Pressure (GPa) | Largest force (eV/Å) |
| --- | --- | --- | --- | --- | --- | --- | --- | --- |
| VASP | r2scan+rvv10 (spin) | 500 | Au4O6 | 13.332 | 12 | −233.86840 |  | 0.1084 |
| VASP | r2scan+rvv10 | 600 | Au4O6 | 12.980 | 10 | −233.91431 | 0.124 | 0.0069 |
| VASP | r2scan+rvv10 | 600 | Au4O6 | 12.980 | 44 | −233.91464 | 0.138 | 0.0080 |
| VASP | r2scan+rvv10 (spin) | 500 | K4Ta8O22 | 12.392 | 4 | −669.77769 |  | 0.0743 |
| VASP | r2scan+rvv10 | 600 | K4Ta8O22 | 12.300 | 4 | −669.82407 | 0.037 | 0.0143 |
| VASP | r2scan+rvv10 | 600 | K4Ta8O22 | 12.300 | 10 | −669.82585 | 0.021 | 0.0152 |
| VASP | r2scan+rvv10 (spin) | 500 | Rb1Ta1O3 | 13.337 | 14 | −98.36194 |  | 0.2224 |
| VASP | r2scan+rvv10 | 600 | Rb1Ta1O3 | 13.127 | 12 | −98.37340 | 0.138 | 0.0245 |
| VASP | r2scan+rvv10 | 600 | Rb1Ta1O3 | 13.127 | 40 | −98.37853 | 0.097 | 0.0730 |
| VASP | r2scan+rvv10 (spin) | 500 | Rb4Ta4O12 | 16.661 | 8 | −393.30825 |  | 0.1655 |
| VASP | r2scan+rvv10 | 600 | Rb4Ta4O12 | 16.462 | 6 | −393.33795 | 0.108 | 0.0112 |
| VASP | r2scan+rvv10 | 600 | Rb4Ta4O12 | 16.462 | 23 | −393.33869 | −0.018 | 0.0118 |
| VASP | r2scan+rvv10 (spin) | 500 | Ca10F5 | 28.522 | 6 | −161.09037 |  | 0.1513 |
| VASP | r2scan+rvv10 (spin) | 600 | Ca10F5 | 28.142 | 13 | −161.16098 | 0.002 | 0.0222 |
| VASP | r2scan+rvv10 | 500 | Ca10F5 | 28.142 | 21 | −160.84765 |  | 0.0883 |
| VASP | r2scan+rvv10 (spin) | 500 | Ca10F5 | 28.142 | 21 | −161.13114 |  | 0.0381 |
| VASP | r2scan+rvv10 (spin) | 600 | Ca10F5 | 28.142 | 36 | −161.15311 | −0.013 | 0.0391 |
| VASP | r2scan+rvv10 (spin) | 500 | Ca2F6 | 11.819 | 18 | −65.28829 |  | 0.0969 |
| VASP | r2scan+rvv10 (spin) | 600 | Ca2F6 | 11.754 | 32 | −65.27925 | −0.020 | 0.0066 |
| VASP | r2scan+rvv10 | 500 | Ca2F6 | 11.754 | 48 | −65.31796 |  | 0.0132 |
| VASP | r2scan+rvv10 (spin) | 500 | Ca2F6 | 11.754 | 48 | −65.28390 |  | 0.0110 |
| VASP | r2scan+rvv10 (spin) | 500 | Ca2F6 | 11.754 | 48 | −65.28541 |  | 0.0081 |
| VASP | r2scan+rvv10 (spin) | 500 | Ca2F6 | 11.754 | 48 | −65.31796 |  | 0.0141 |
| VASP | r2scan+rvv10 (spin) | 500 | Ca4F12 | 11.754 | 42 | −130.63603 |  | 0.0121 |
| VASP | r2scan+rvv10 (spin) | 500 | Ca2F6 | 11.754 | 53 | −65.28646 |  | 0.0108 |
| VASP | r2scan+rvv10 (spin) | 500 | Ca4F12 | 11.754 | 28 | −130.64431 |  | 0.0169 |
| VASP | r2scan+rvv10 | 600 | Ca2F6 | 11.754 | 138 | −65.28955 | −0.598 | 0.0094 |
| VASP | r2scan+rvv10 (spin) | 500 | Ca1F2 | 13.533 | 10 | −30.16720 |  | 0.0000 |
| VASP | r2scan+rvv10 | 600 | Ca1F2 | 13.219 | 8 | −30.17696 | 0.033 | 0.0000 |
| VASP | r2scan+rvv10 | 600 | Ca1F2 | 13.219 | 29 | −30.17706 | 0.017 | 0.0000 |
| VASP | r2scan+rvv10 (spin) | 500 | Ca4F8 | 12.305 | 12 | −120.42224 |  | 0.0464 |
| VASP | r2scan+rvv10 | 600 | Ca4F8 | 12.062 | 10 | −120.42164 | −0.067 | 0.0078 |
| VASP | r2scan+rvv10 | 600 | Ca4F8 | 12.062 | 36 | −120.42181 | −0.010 | 0.0057 |
| VASP | r2scan+rvv10 (spin) | 500 | Ca2F4 | 15.940 | 12 | −59.77253 |  | 0.0643 |
| VASP | r2scan+rvv10 | 600 | Ca2F4 | 15.615 | 9 | −59.76114 | 0.026 | 0.0021 |
| VASP | r2scan+rvv10 | 600 | Ca2F4 | 15.615 | 33 | −59.76117 | 0.016 | 0.0021 |
| VASP | r2scan+rvv10 (spin) | 500 | Ca2Au4O8 | 13.054 | 6 | −284.96623 |  | 0.0397 |
| VASP | r2scan+rvv10 | 600 | Ca2Au4O8 | 12.790 | 5 | −285.01694 | 0.095 | 0.0088 |
| VASP | r2scan+rvv10 | 600 | Ca2Au4O8 | 12.790 | 21 | −285.01717 | 0.064 | 0.0092 |
| VASP | r2scan+rvv10 (spin) | 500 | Rb1Ca1F3 | 17.588 | 8 | −54.77067 |  | 0.0000 |
| VASP | r2scan+rvv10 | 600 | Rb1Ca1F3 | 17.333 | 6 | −54.78184 | −0.008 | 0.0000 |
| VASP | r2scan+rvv10 | 600 | Rb1Ca1F3 | 17.333 | 19 | −54.78236 | −0.062 | 0.0000 |
| VASP | r2scan+rvv10 (spin) | 500 | Ca4Ta8O24 | 12.388 | 6 | −711.00743 |  | 0.0756 |
| VASP | r2scan+rvv10 | 600 | Ca4Ta8O24 | 12.276 | 5 | −711.07772 | −0.030 | 0.0116 |
| VASP | r2scan+rvv10 | 600 | Ca4Ta8O24 | 12.276 | 16 | −711.07789 | −0.025 | 0.0130 |
| VASP | r2scan+rvv10 (spin) | 500 | Rb8Ta8O12F24 | 17.079 | 4 | −845.98864 |  | 0.0835 |
| VASP | r2scan+rvv10 | 600 | Rb8Ta8O12F24 | 16.362 | 3 | −846.09343 | 0.007 | 0.0045 |
| VASP | r2scan+rvv10 | 600 | Rb8Ta8O12F24 | 16.362 | 12 | −846.09250 | 0.005 | 0.0037 |
| VASP | r2scan+rvv10 (spin) | 500 | Rb2Ta1O3F1 | 16.099 | 12 | −123.03576 |  | 0.6512 |
| VASP | r2scan+rvv10 | 600 | Rb2Ta1O3F1 | 16.212 | 8 | −123.05496 | 0.053 | 0.0374 |
| VASP | r2scan+rvv10 | 600 | Rb2Ta1O3F1 | 16.212 | 30 | −123.05627 | 0.078 | 0.0799 |
